# Searches of neighbouring compositions: LuGa2W3

DFT here is VASP in r²SCAN+rVV10. “The potential” is a learned interatomic potential.

The lowest states of the two searches for Lu2Ga3W5, in the potential:
group  atoms  Å³/atom  meV/atom
Cm        30    18.34       0.0
C2/m      20    17.85      14.3
P1        60    17.68      14.9
C2/m      20    17.87      16.8
C2/m      20    17.85      17.5
Pmm2      10    17.57      19.6
Cm        30    18.70      22.7
Cm        30    18.24      24.0
Imm2      10    17.58      25.7
Cm        30    18.32      34.8
P1        30    17.61      41.0
P1        30    17.64      44.0

The lowest of them:
Cm; a 16.127, b 4.411, c 15.754, α 90.0, β 100.8, γ 90.0
Lu 2a 0.342 0.500 0.327
Lu 2a 0.261 0.000 0.465
Lu 2a 0.128 0.500 0.327
Lu 2a 0.457 0.500 0.579
Lu 2a 0.112 0.500 0.564
Lu 2a 0.331 0.000 0.691
Ga 2a 0.021 0.000 0.270
Ga 2a 0.060 0.000 0.438
Ga 2a 0.428 0.000 0.270
Ga 2a 0.229 0.500 0.728
Ga 2a 0.448 0.000 0.441
Ga 2a 0.124 0.000 0.709
Ga 2a 0.284 0.500 0.576
Ga 2a 0.225 0.000 0.273
Ga 2a 0.016 0.500 0.716
W 2a 0.374 0.000 0.999
W 2a 0.352 0.500 0.858
W 2a 0.397 0.500 0.140
W 2a 0.274 0.500 0.998
W 2a 0.249 0.000 0.853
W 2a 0.300 0.000 0.140
W 2a 0.174 0.000 0.996
W 2a 0.146 0.500 0.856
W 2a 0.202 0.500 0.147
W 2a 0.075 0.500 0.998
W 2a 0.045 0.000 0.849
W 2a 0.100 0.000 0.140
W 2a 0.475 0.500 0.999
W 2a 0.450 0.000 0.858
W 2a 0.004 0.500 0.141
Lu has 12 to 15 neighbours at 2.75–4.06 Å; Ga has 6 to 10 neighbours at 2.56–3.40 Å; W has 10 to 14 neighbours at 2.56–3.40 Å.

The lowest states of the two searches for LuGa3W4, in the potential:
group  atoms  Å³/atom  meV/atom
P21/m     16    17.10       0.0
P21/m     16    17.14       1.1
Cmc21     16    17.12       3.4
P-1       16    17.13       5.8
C2/m      16    17.14      16.8
Pm        32    16.89      17.2
Pmm2      16    16.77      17.8
P-1       16    17.13      17.9
P1        24    17.12      23.6
P1        24    17.14      26.0
P-1       16    17.14      37.7
P-1       16    17.14      38.8

The lowest of them:
P21/m; a 4.444, b 6.299, c 9.781, α 90.0, β 92.0, γ 90.0
Lu 2e 0.245 0.250 0.590
Ga 4f 0.244 0.486 0.324
Ga 2e 0.262 0.750 0.648
W 2e 0.257 0.750 0.118
W 4f 0.241 0.502 0.880
W 2e 0.260 0.250 0.098
Lu has 14 neighbours at 2.89–3.69 Å; Ga has 8 or 11 neighbours at 2.62–3.25 Å; W has 12 neighbours at 2.62–3.25 Å.

The lowest states of the two searches for Lu2Ga4W5, in the potential:
group  atoms  Å³/atom  meV/atom
Cm        22    17.85       0.0
Cm        44    17.94       3.2
Pm        22    17.89      10.7
P1        44    17.92      10.9
Cm        22    17.94      12.7
Cm        22    17.98      14.5
P1        22    17.75      20.9
P1        22    17.53      21.1
P1        22    17.57      24.6
P1        22    17.82      27.5
P1        22    18.06      32.5
P1        22    17.90      32.6

The lowest of them:
Cm; a 24.910, b 3.297, c 9.646, α 90.0, β 97.4, γ 90.0
Lu 2a 0.021 0.000 0.638
Lu 2a 0.155 0.500 0.148
Lu 2a 0.036 0.500 0.301
Lu 2a 0.442 0.500 0.053
Ga 2a 0.043 0.500 0.997
Ga 2a 0.109 0.500 0.565
Ga 2a 0.219 0.000 0.991
Ga 2a 0.116 0.500 0.838
Ga 2a 0.461 0.000 0.811
Ga 2a 0.142 0.000 0.381
Ga 2a 0.449 0.500 0.360
Ga 2a 0.347 0.000 0.936
W 2a 0.298 0.500 0.112
W 2a 0.373 0.000 0.230
W 2a 0.251 0.000 0.296
W 2a 0.334 0.500 0.421
W 2a 0.415 0.000 0.545
W 2a 0.218 0.500 0.503
W 2a 0.299 0.000 0.622
W 2a 0.379 0.500 0.732
W 2a 0.183 0.000 0.707
W 2a 0.264 0.500 0.818
Lu has 11 to 14 neighbours at 2.84–3.71 Å; Ga has 6 to 10 neighbours at 2.54–3.30 Å; W has 10 to 12 neighbours at 2.65–3.30 Å.

The lowest states of the two searches for LuGa2W4, in the potential:
group   atoms  Å³/atom  meV/atom
I4/mmm      7    16.87       0.0
Cmmm        7    17.09       5.0
Cmmm        7    17.09       5.0
Imma       14    17.11      14.4
Imma       14    17.11      14.4
Imma       28    17.12      18.9
Cmmm        7    17.13      23.2
Cmmm        7    17.13      23.2
Cm         28    16.92      31.5
Pm         28    16.96      38.4
Ama2       42    17.05      51.0
I4mm       21    16.86      55.2

The lowest of them:
I4/mmm; a 3.234, b 3.234, c 22.583, α 90.0, β 90.0, γ 90.0
Lu 2a 0.000 0.000 0.000
Ga 4e 0.000 0.000 0.586
W 4e 0.500 0.500 0.650
W 4e 0.000 0.000 0.714
Lu has 14 neighbours at 3.00–3.40 Å; Ga has 9 neighbours at 2.71–3.00 Å; W has 13 or 14 neighbours at 2.70–3.40 Å.

The lowest states of the two searches for LuGa3W5, in the potential:
group  atoms  Å³/atom  meV/atom
Amm2      36    16.64       0.0
P-1       54    16.79       7.6
Cm        54    16.80       8.2
Pm        36    16.92       8.9
Pm        36    16.70      10.5
P1        54    16.98      16.7
P1        36    16.91      17.0
P1        54    16.84      19.5
Pm        36    16.67      19.5
Pm        36    16.67      20.0
P1        54    16.82      20.9
Pm        27    16.85      21.3

The lowest of them:
Amm2; a 4.361, b 6.525, c 42.090, α 90.0, β 90.0, γ 90.0
Lu 2a 0.000 0.500 0.865
Lu 2b 0.500 0.500 0.664
Lu 2a 0.000 0.000 0.866
Lu 2b 0.500 0.000 0.673
Ga 4e 0.500 0.251 0.894
Ga 4d 0.000 0.275 0.698
Ga 4e 0.500 0.247 0.836
Ga 2a 0.000 0.500 0.748
Ga 4d 0.000 0.225 0.640
Ga 2a 0.000 0.500 0.594
Ga 2a 0.000 0.000 0.745
Ga 2a 0.000 0.000 0.590
W 4e 0.500 0.250 0.992
W 2b 0.500 0.500 0.941
W 2a 0.000 0.500 0.992
W 4d 0.000 0.250 0.936
W 4d 0.000 0.246 0.797
W 4e 0.500 0.255 0.737
W 2b 0.500 0.500 0.789
W 4d 0.000 0.253 0.543
W 4e 0.500 0.246 0.600
W 2b 0.500 0.500 0.547
W 2b 0.500 0.000 0.941
W 2a 0.000 0.000 0.992
W 2b 0.500 0.000 0.788
W 2b 0.500 0.000 0.546
Lu has 14 neighbours at 2.96–3.47 Å; Ga has 9 or 10 neighbours at 2.42–3.02 Å; W has 10 to 14 neighbours at 2.56–3.47 Å.

The lowest states of the two searches for Lu2Ga3W4, in the potential:
group  atoms  Å³/atom  meV/atom
C2/c      18    18.05       0.0
C2/c      18    18.05       0.0
P1        18    18.23      47.2
P1        18    18.11      48.4
I4mm       9    17.54      52.7
P1        18    18.16      55.2
P-1       18    18.26      57.2
Cc        18    18.30      60.6
P-1       18    18.28      61.4
P-1       18    17.95      64.8
P1        18    18.19      65.1
P1        27    18.29      66.6

The lowest of them:
C2/c; a 13.469, b 8.896, c 5.481, α 90.0, β 98.4, γ 90.0
Lu 8f 0.872 0.768 0.200
Ga 8f 0.683 0.387 0.810
Ga 4a 0.000 0.000 0.000
W 8f 0.831 0.424 0.180
W 4b 0.000 0.500 0.500
W 4e 0.000 0.242 0.250
Lu has 16 neighbours at 2.98–3.68 Å; Ga has 6 or 8 neighbours at 2.55–3.16 Å; W has 12 neighbours at 2.55–3.30 Å.
